# Powder patterns and thermal motion: Mg5Sb4S2O9, polymorph F1

DFT here is VASP in r²SCAN+rVV10.

The nominal charges in Mg5Sb4S2O9 are Mg +2, Sb +3, S -2 and O -2.

Conventional cell of polymorph F1 at 300 K, from DFT's static cell and the learned potential's expansion by zero-point and thermal motion together
Polymorph F1's values are those of ordering F1-1 (P1, 20 atoms) alone. It stands for 100% of the weight at 300 K, which is its own and that of any other orderings that weren't calculated and are assigned to it. It is periodic, so disorder among the sites isn't included.
| Space group | a (Å) | b | c | α (°) | β | γ |
| --- | --- | --- | --- | --- | --- | --- |
| P1 | 5.246 | 8.131 | 8.941 | 107.2 | 94.6 | 108.3 |

Its highest X-ray peaks from 2θ = 3.1° to 70°, simulated for a wavelength of 1.5406 Å and lines 0.12° wide, each given by the reflection that adds the most at its top, and how far the learned potential's own cell would shift that
| h k l | d (Å) | 2θ (°) | Peak's height (highest = 100) | Shift in 2θ (°) |
| --- | --- | --- | --- | --- |
| 1 0 −1 | 4.626 | 19.17 | 35 | −0.09 |
| −1 1 1 | 4.193 | 21.17 | 100 | −0.25 |
| 1 0 1 | 3.909 | 22.73 | 44 | 0.05 |
| 1 1 −1 | 3.663 | 24.28 | 46 | 0.00 |
| 0 2 0 | 3.630 | 24.50 | 36 | −0.16 |
| 1 −2 1 | 3.558 | 25.00 | 41 | 0.07 |

Mean square displacements in F1 at 300 K, in the learned potential (Å²)
| O | Mg | S | Sb |
| --- | --- | --- | --- |
| 0.0114 | 0.0110 | 0.0168 | 0.0108 |

Limits and warnings
Texture, absorption, anomalous scattering and diffuse scattering are left out.
Each ordering is periodic, so lines that come only from its order would be weaker, broader or absent in a disordered sample.
With the force constants interpolated between the supercell's own wave vectors, F1 has imaginary modes down to 0.27i THz, which are left out of any sum that meets them. At q = (0, 1/8, 0) in the conventional cell's reciprocal axes, interpolation gives 0.27i THz, and a supercell that holds that wave vector gives 0.26 THz. So that mode is an artefact of the interpolation.
No separate long-range electric term is added to the phonons, so the splitting of longitudinal from transverse optical modes is missing at Γ and rough near it.
